# A pull to the peak of the stress for F1-1: K2Ca2Ge3F18

Its self-consistent runs, the preliminary ones and those for corrections included. Energies and band edges depend on the cutoff and k-points, and different programs and functionals share no zero. A gap that is reported also takes in k-points off these meshes
| Program | Functional | Cutoff (eV) | Cell | Å³/atom | k-points | Energy (eV) | Band edges on its mesh (eV) | Pressure (GPa) | Largest force (eV/Å) |
| --- | --- | --- | --- | --- | --- | --- | --- | --- | --- |
| Our DFT code | r2scan+rvv10 | 500 | K4Ca4Ge6F36 | 13.857 | 8 | −68455.16647 | 0.8202 7.9469 | 0.000 | 0.0038 |
| Our DFT code | r2scan+rvv10 | 500 | K4Ca4Ge6F36 | 13.857 | 22 | −68455.16651 | 0.8202 7.9469 | 0.000 | 0.0038 |
| Our DFT code | r2scan+rvv10 | 500 | K4Ca4Ge6F36 | 13.918 | 12 | −68455.15693 | 0.7861 7.8945 | −0.191 | 0.0010 |
| Our DFT code | r2scan+rvv10 | 500 | K4Ca4Ge6F36 | 14.116 | 12 | −68455.13315 | 0.6670 7.7254 | −0.775 | 0.0009 |
| Our DFT code | r2scan+rvv10 | 500 | K4Ca4Ge6F36 | 13.916 | 12 | −68455.15165 | 0.7906 7.8892 | −0.232 | 0.0009 |
| Our DFT code | r2scan+rvv10 | 500 | K4Ca4Ge6F36 | 13.917 | 12 | −68455.14353 | 0.7939 7.8876 | −0.234 | 0.0009 |
| Our DFT code | r2scan+rvv10 | 500 | K4Ca4Ge6F36 | 13.901 | 12 | −68455.15752 | 0.7949 7.9089 | −0.141 | 0.0004 |
| Our DFT code | r2scan+rvv10 | 500 | K4Ca4Ge6F36 | 14.023 | 12 | −68455.02608 | 0.7354 7.8013 | −0.488 | 0.0003 |
| Our DFT code | r2scan+rvv10 | 500 | K4Ca4Ge6F36 | 14.044 | 12 | −68455.02640 | 0.7217 7.7850 | −0.538 | 0.0011 |
| Our DFT code | r2scan+rvv10 | 500 | K4Ca4Ge6F36 | 14.213 | 12 | −68454.64891 | 0.6544 7.6441 | −0.727 | 0.0003 |
| Our DFT code | r2scan+rvv10 | 500 | K4Ca4Ge6F36 | 14.299 | 12 | −68454.65609 | 0.5987 7.5846 | −0.835 | 0.0011 |
| Our DFT code | r2scan+rvv10 | 500 | K4Ca4Ge6F36 | 14.333 | 12 | −68454.65701 | 0.5757 7.5630 | −0.861 | 0.0012 |
| Our DFT code | r2scan+rvv10 | 500 | K4Ca4Ge6F36 | 14.604 | 12 | −68454.20654 | 0.4239 7.3948 | −0.763 | 0.0019 |
| Our DFT code | r2scan+rvv10 | 500 | K4Ca4Ge6F36 | 14.802 | 12 | −68454.22699 | 0.2708 7.2748 | −0.990 | 0.0003 |
| Our DFT code | r2scan+rvv10 | 500 | K4Ca4Ge6F36 | 14.763 | 12 | −68454.22776 | 0.3029 7.2985 | −0.946 | 0.0020 |
| Our DFT code | r2scan+rvv10 | 500 | K4Ca4Ge6F36 | 15.179 | 12 | −68453.72160 | 0.0805 7.0318 | −1.158 | 0.0010 |
| Our DFT code | r2scan+rvv10 | 500 | K4Ca4Ge6F36 | 15.173 | 12 | −68453.73088 | 0.0801 7.0341 | −1.125 | 0.0022 |
| Our DFT code | r2scan+rvv10 | 500 | K4Ca4Ge6F36 | 15.172 | 12 | −68453.73568 | 0.0782 7.0349 | −1.086 | 0.0017 |
| Our DFT code | r2scan+rvv10 | 500 | K4Ca4Ge6F36 | 15.559 | 12 | −68453.14509 | −0.0458 6.7913 | −1.288 | 0.0046 |
| Our DFT code | r2scan+rvv10 | 500 | K4Ca4Ge6F36 | 15.514 | 12 | −68453.14555 | −0.0005 6.8117 | −1.367 | 0.0122 |
| Our DFT code | r2scan+rvv10 | 500 | K4Ca4Ge6F36 | 15.521 | 12 | −68453.15339 | −0.0114 6.8100 | −1.342 | 0.0077 |
| Our DFT code | r2scan+rvv10 | 500 | K4Ca4Ge6F36 | 15.857 | 12 | −68452.44092 | −0.0854 6.5862 | −1.731 | 0.0100 |
| Our DFT code | r2scan+rvv10 | 500 | K4Ca4Ge6F36 | 15.794 | 12 | −68452.43871 | −0.0494 6.6228 | −1.634 | 0.0015 |
| Our DFT code | r2scan+rvv10 | 500 | K4Ca4Ge6F36 | 16.053 | 12 | −68451.59346 | −0.0806 6.4376 | −1.932 | 0.0027 |
| Our DFT code | r2scan+rvv10 | 500 | K4Ca4Ge6F36 | 16.030 | 12 | −68451.58921 | −0.0657 6.4494 | −1.888 | 0.0039 |
| Our DFT code | r2scan+rvv10 | 500 | K4Ca4Ge6F36 | 16.038 | 12 | −68451.58722 | −0.0656 6.4444 | −1.900 | 0.0055 |
| Our DFT code | r2scan+rvv10 | 500 | K4Ca4Ge6F36 | 16.267 | 12 | −68450.69167 | −0.3697 6.2561 | −1.896 | 0.0034 |
| Our DFT code | r2scan+rvv10 | 500 | K4Ca4Ge6F36 | 16.217 | 12 | −68450.75046 | −0.2144 6.2878 | −1.532 | 0.0056 |
| Our DFT code | r2scan+rvv10 | 500 | K4Ca4Ge6F36 | 16.262 | 12 | −68451.03546 | −0.3496 6.3298 | −1.147 | 0.0037 |
| Our DFT code | r2scan+rvv10 | 500 | K4Ca4Ge6F36 | 16.332 | 12 | −68451.08675 | −0.2265 6.3116 | −1.062 | 0.0078 |
| Our DFT code | r2scan+rvv10 | 500 | K4Ca4Ge6F36 | 16.618 | 12 | −68451.22082 | −0.2208 6.1879 | −1.413 | 0.0043 |
| Our DFT code | r2scan+rvv10 | 500 | K4Ca4Ge6F36 | 16.731 | 12 | −68451.37445 | −0.5460 6.1577 | −1.626 | 0.0015 |
| Our DFT code | r2scan+rvv10 | 500 | K4Ca4Ge6F36 | 16.815 | 12 | −68451.54176 | −0.5755 6.1309 | −1.638 | 0.0037 |
| Our DFT code | r2scan+rvv10 | 500 | K4Ca4Ge6F36 | 16.738 | 12 | −68451.69033 | −0.5341 6.1804 | −1.465 | 0.0022 |
| Our DFT code | r2scan+rvv10 | 500 | K4Ca4Ge6F36 | 16.516 | 12 | −68451.83973 | −0.4457 6.2940 | −1.284 | 0.0056 |
| Our DFT code | r2scan+rvv10 | 500 | K4Ca4Ge6F36 | 16.211 | 12 | −68452.09791 | −0.2480 6.4338 | −0.532 | 0.0010 |
| Our DFT code | r2scan+rvv10 | 500 | K4Ca4Ge6F36 | 16.079 | 12 | −68452.12570 | −0.1843 6.5110 | −0.355 | 0.0042 |
| Our DFT code | r2scan+rvv10 | 500 | K4Ca4Ge6F36 | 16.008 | 12 | −68452.12776 | −0.1485 6.5542 | −0.230 | 0.0055 |
| Our DFT code | r2scan+rvv10 | 500 | K4Ca4Ge6F36 | 16.023 | 12 | −68452.12791 | −0.1550 6.5445 | −0.263 | 0.0064 |
| Our DFT code | r2scan+rvv10 | 500 | K4Ca4Ge6F36 | 15.918 | 12 | −68452.02631 | −0.0548 6.5332 | −1.775 | 0.0054 |
| Our DFT code | r2scan+rvv10 | 500 | K4Ca4Ge6F36 | 16.154 | 12 | −68451.12989 | −0.1170 6.3535 | −2.002 | 0.0050 |
| Our DFT code | r2scan+rvv10 | 500 | K4Ca4Ge6F36 | 16.137 | 12 | −68451.12635 | −0.1917 6.3580 | −1.920 | 0.0029 |
| Our DFT code | r2scan+rvv10 | 500 | K4Ca4Ge6F36 | 16.064 | 12 | −68451.12484 | −0.2254 6.3942 | −1.444 | 0.0039 |
| Our DFT code | r2scan+rvv10 | 500 | K4Ca4Ge6F36 | 15.992 | 12 | −68451.38784 | −0.2251 6.5083 | −0.794 | 0.0040 |
| Our DFT code | r2scan+rvv10 | 500 | K4Ca4Ge6F36 | 15.958 | 12 | −68451.34530 | −0.1253 6.5406 | −0.477 | 0.0038 |
| Our DFT code | r2scan+rvv10 | 500 | K4Ca4Ge6F36 | 16.073 | 12 | −68451.42510 | −0.2463 6.4611 | −0.905 | 0.0092 |
| Our DFT code | r2scan+rvv10 | 500 | K4Ca4Ge6F36 | 16.187 | 12 | −68451.47136 | −0.3117 6.3949 | −1.155 | 0.0021 |
| Our DFT code | r2scan+rvv10 | 500 | K4Ca4Ge6F36 | 16.425 | 12 | −68451.53591 | −0.3872 6.2673 | −1.575 | 0.0093 |
| Our DFT code | r2scan+rvv10 | 500 | K4Ca4Ge6F36 | 16.521 | 12 | −68451.55344 | −0.3964 6.2225 | −1.687 | 0.0086 |
| Our DFT code | r2scan+rvv10 | 500 | K4Ca4Ge6F36 | 16.530 | 12 | −68451.55821 | −0.3601 6.2236 | −1.671 | 0.0044 |
| Our DFT code | r2scan+rvv10 | 500 | K4Ca4Ge6F36 | 16.502 | 12 | −68451.56005 | −0.3127 6.2460 | −1.581 | 0.0052 |
| Our DFT code | r2scan+rvv10 | 500 | K4Ca4Ge6F36 | 16.496 | 12 | −68451.56049 | −0.2975 6.2529 | −1.538 | 0.0061 |
| Our DFT code | r2scan+rvv10 | 500 | K4Ca4Ge6F36 | 15.978 | 12 | −68451.80965 | −0.0578 6.4886 | −1.844 | 0.0071 |
| Our DFT code | r2scan+rvv10 | 500 | K4Ca4Ge6F36 | 16.285 | 12 | −68451.60336 | 0.0657 6.3125 | −1.120 | 0.0047 |
| Our DFT code | r2scan+rvv10 | 500 | K4Ca4Ge6F36 | 16.211 | 12 | −68451.73343 | 0.1161 6.3514 | −0.898 | 0.0023 |
| Our DFT code | r2scan+rvv10 | 500 | K4Ca4Ge6F36 | 16.152 | 12 | −68451.78341 | 0.1373 6.3810 | −0.829 | 0.0067 |
| Our DFT code | r2scan+rvv10 | 500 | K4Ca4Ge6F36 | 16.101 | 12 | −68451.78964 | 0.1458 6.4063 | −0.855 | 0.0039 |
| Our DFT code | r2scan+rvv10 | 500 | K4Ca4Ge6F36 | 15.826 | 12 | −68451.82172 | 0.2907 6.5304 | −1.192 | 0.0041 |
| Our DFT code | r2scan+rvv10 | 500 | K4Ca4Ge6F36 | 15.499 | 12 | −68451.96721 | 0.2883 6.7009 | −1.224 | 0.0026 |
| Our DFT code | r2scan+rvv10 | 500 | K4Ca4Ge6F36 | 15.159 | 12 | −68452.11051 | 0.4130 6.9008 | −1.042 | 0.0088 |
| Our DFT code | r2scan+rvv10 | 500 | K4Ca4Ge6F36 | 14.909 | 12 | −68452.22095 | 0.5301 7.0625 | −0.709 | 0.0076 |
| Our DFT code | r2scan+rvv10 | 500 | K4Ca4Ge6F36 | 14.811 | 12 | −68452.31100 | 0.5506 7.1336 | −0.441 | 0.0037 |
| Our DFT code | r2scan+rvv10 | 500 | K4Ca4Ge6F36 | 14.801 | 12 | −68452.40725 | 0.4969 7.1472 | −0.319 | 0.0055 |
| Our DFT code | r2scan+rvv10 | 500 | K4Ca4Ge6F36 | 14.795 | 12 | −68452.52428 | 0.4182 7.1644 | −0.268 | 0.0040 |
| Our DFT code | r2scan+rvv10 | 500 | K4Ca4Ge6F36 | 14.769 | 12 | −68452.70621 | 0.2596 7.2227 | −0.162 | 0.0110 |
| Our DFT code | r2scan+rvv10 | 500 | K4Ca4Ge6F36 | 14.723 | 12 | −68453.00086 | 0.1936 7.2745 | −0.061 | 0.0061 |
